# Piezoelectricity, polarisation and second harmonics: Yb4Pb3Se3N12, polymorph S25

The nominal charges in Yb4Pb3Se3N12 are Yb +3, Pb +4, Se +4 and N -3.

Settings, polymorph S25 of Yb4Pb3Se3N12
Our DFT code, 500 eV, 0 K, no spin–orbit coupling; structure and forces: r²SCAN+rVV10 with a Hubbard U of 4.37 eV on Yb; field response: HSE06
U of 4.37 eV on Yb: the same as in the magnetic calculations, where it is matched to HSE06
collinear spins, 0.0 μB in the cell: opposed moments (2 Yb up, 2 Yb down), reached from a start in another order; the lowest order of the magnetic calculations needs a larger cell
error bars cover: the Born charges and frequencies, but not the strained cells' k-mesh, cutoff or step; for any second harmonics, the program's bound; never the functional's error or temperature
not calculated: domains, averaging over orderings

Piezoelectric stress tensor e (C/m²), atoms held, polymorph S25 of Yb4Pb3Se3N12, point group 1, single domain
   xx      yy     zz      yz      xz      xy
x  0.002   0.000  -0.002  0.004   -0.098  0.032
y  0.038   0.017  -0.009  0.041   0.004   -0.001
z  -0.034  0.016  0.023   -0.006  -0.002  0.001
with the atoms free: undefined
modes within their noise of zero: 10i cm⁻¹ (A), 10 cm⁻¹ (A), 11 cm⁻¹ (A), 14 cm⁻¹ (A), 28 cm⁻¹ (A)

Polarisation, linear in the Born charges, from the nearest centrosymmetric arrangement in the cell
largest shift: 0.92 Å
polarisation: undefined, no reference near enough

Static second-harmonic coefficients
not calculated

Wall time and hardware
Our DFT code, r²SCAN+rVV10+U with spin, the stress and forces of a strained cell: 22 atoms (P1 at rest), 10×9×2 k-points, 500 eV, 125 s (median of 12 runs) on one NVIDIA H100 GPU
